# A search for the first reaction for S1: LiSn2Pd2Cl9

Its self-consistent runs, the preliminary ones and those for corrections included. Energies and band edges depend on the cutoff and k-points, and different programs and functionals share no zero
| Program | Functional | Cutoff (eV) | Cell | Å³/atom | k-points | Energy (eV) | Pressure (GPa) | Largest force (eV/Å) |
| --- | --- | --- | --- | --- | --- | --- | --- | --- |
| VASP | r2scan+rvv10 (spin) | 500 | Pd2Cl4 | 23.257 | 14 | −69.23004 |  | 0.0046 |
| VASP | r2scan+rvv10 | 600 | Pd2Cl4 | 21.706 | 14 | −69.29580 | −0.017 | 0.0032 |
| VASP | r2scan+rvv10 | 600 | Pd2Cl4 | 21.706 | 64 | −69.29589 | 0.092 | 0.0048 |
| VASP | r2scan+rvv10 | 600 | Pd2Cl4 | 21.706 | 52 | −69.29586 | 0.091 | 0.0048 |
| VASP | r2scan+rvv10 (spin) | 500 | Sn4Cl16 | 35.209 | 6 | −212.02109 |  | 0.0291 |
| VASP | r2scan+rvv10 | 600 | Sn4Cl16 | 30.026 | 4 | −212.37461 | −0.039 | 0.0073 |
| VASP | r2scan+rvv10 | 600 | Sn4Cl16 | 29.821 | 5 | −212.38299 | −0.001 | 0.0052 |
| VASP | r2scan+rvv10 | 600 | Sn4Cl16 | 29.821 | 14 | −212.38515 | 0.055 | 0.0047 |
| VASP | r2scan+rvv10 (spin) | 500 | Sn1Pd3 | 16.046 | 10 | −89.52990 |  | 0.0000 |
| VASP | r2scan+rvv10 | 600 | Sn1Pd3 | 15.871 | 10 | −89.56018 | 0.039 | 0.0000 |
| VASP | r2scan+rvv10 (spin) | 500 | Sn1Pd3 | 15.871 | 28 | −89.56654 |  | 0.0000 |
| VASP | r2scan+rvv10 | 500 | Sn1Pd3 | 15.871 | 28 | −89.56654 |  | 0.0000 |
| VASP | r2scan+rvv10 | 600 | Sn1Pd3 | 15.871 | 84 | −89.60040 | −0.164 | 0.0000 |
| VASP | r2scan+rvv10 (spin) | 500 | Sn1Li2Cl6 | 22.368 | 7 | −81.56321 |  | 0.0096 |
| VASP | r2scan+rvv10 | 600 | Sn1Li2Cl6 | 22.362 | 7 | −81.58458 | 0.012 | 0.0019 |
| VASP | r2scan+rvv10 | 600 | Sn1Li2Cl6 | 22.362 | 19 | −81.58543 | 0.081 | 0.0025 |
| VASP | r2scan+rvv10 (spin) | 500 | Pd2Au2 | 16.184 | 12 | −141.40472 |  | 0.0000 |
| VASP | r2scan+rvv10 | 600 | Pd2Au2 | 15.988 | 21 | −141.36774 | 0.099 | 0.0000 |
| VASP | r2scan+rvv10 (spin) | 500 | Pd2Au2 | 15.988 | 48 | −141.38247 |  | 0.0000 |
| VASP | r2scan+rvv10 | 500 | Pd2Au2 | 15.988 | 48 | −141.38247 |  | 0.0000 |
| VASP | r2scan+rvv10 | 600 | Pd2Au2 | 15.988 | 180 | −141.41585 | −0.074 | 0.0000 |
| VASP | r2scan+rvv10 (spin) | 500 | Pd3Au4 | 16.527 | 16 | −261.23809 |  | 0.0741 |
| VASP | r2scan+rvv10 | 600 | Pd3Au4 | 16.152 | 21 | −261.56697 | 0.035 | 0.0014 |
| VASP | r2scan+rvv10 (spin) | 500 | Pd3Au4 | 16.152 | 47 | −261.56355 |  | 0.0407 |
| VASP | r2scan+rvv10 | 500 | Pd3Au4 | 16.152 | 47 | −261.56355 |  | 0.0384 |
| VASP | r2scan+rvv10 | 600 | Pd3Au4 | 16.152 | 89 | −261.60585 | −0.193 | 0.0459 |
| VASP | r2scan+rvv10 (spin) | 500 | Sn1Pd5Au2 | 16.164 | 12 | −231.11043 |  | 0.0327 |
| VASP | r2scan+rvv10 | 600 | Sn1Pd5Au2 | 15.866 | 12 | −231.32014 | 0.127 | 0.0124 |
| VASP | r2scan+rvv10 (spin) | 500 | Sn1Pd5Au2 | 15.866 | 30 | −231.10466 |  | 0.0248 |
| VASP | r2scan+rvv10 | 500 | Sn1Pd5Au2 | 15.866 | 30 | −231.10465 |  | 0.0336 |
| VASP | r2scan+rvv10 | 600 | Sn1Pd5Au2 | 15.866 | 48 | −231.17162 | 0.339 | 0.0341 |
